# A pull to the peak of the stress for F1-1: Ti2Sn3S7O28

Its self-consistent runs, the preliminary ones and those for corrections included. Energies and band edges depend on the cutoff and k-points, and different programs and functionals share no zero. A gap that is reported also takes in k-points off these meshes
| Program | Functional | Cutoff (eV) | Cell | Å³/atom | k-points | Energy (eV) | Band edges on its mesh (eV) | Pressure (GPa) | Largest force (eV/Å) |
| --- | --- | --- | --- | --- | --- | --- | --- | --- | --- |
| Our DFT code | r2scan+rvv10 | 500 | Ti2Sn3S7O28 | 13.740 | 11 | −45360.82669 | 3.9528 6.1994 | 0.001 | 0.0029 |
| Our DFT code | r2scan+rvv10 | 500 | Ti2Sn3S7O28 | 13.740 | 43 | −45360.82679 | 3.9547 6.1995 | 0.001 | 0.0030 |
| Our DFT code | r2scan+rvv10 | 500 | Ti2Sn3S7O28 | 13.800 | 16 | −45360.81615 | 3.8806 6.1278 | −0.158 | 0.0016 |
| Our DFT code | r2scan+rvv10 | 500 | Ti2Sn3S7O28 | 13.939 | 16 | −45360.80976 | 3.7309 6.0271 | −0.423 | 0.0014 |
| Our DFT code | r2scan+rvv10 | 500 | Ti2Sn3S7O28 | 13.939 | 16 | −45360.80644 | 3.7300 6.0176 | −0.522 | 0.0017 |
| Our DFT code | r2scan+rvv10 | 500 | Ti2Sn3S7O28 | 13.800 | 16 | −45360.81011 | 3.8777 6.1302 | −0.073 | 0.0025 |
| Our DFT code | r2scan+rvv10 | 500 | Ti2Sn3S7O28 | 13.800 | 16 | −45360.80982 | 3.9039 6.1201 | −0.140 | 0.0012 |
| Our DFT code | r2scan+rvv10 | 500 | Ti2Sn3S7O28 | 13.800 | 16 | −45360.81016 | 3.9142 6.1250 | −0.140 | 0.0016 |
| Our DFT code | r2scan+rvv10 | 500 | Ti2Sn3S7O28 | 13.819 | 16 | −45360.81646 | 3.8661 6.1121 | −0.205 | 0.0011 |
| Our DFT code | r2scan+rvv10 | 500 | Ti2Sn3S7O28 | 14.048 | 16 | −45360.66826 | 3.6153 5.8394 | −0.804 | 0.0018 |
| Our DFT code | r2scan+rvv10 | 500 | Ti2Sn3S7O28 | 14.022 | 16 | −45360.66867 | 3.6348 5.8593 | −0.755 | 0.0005 |
| Our DFT code | r2scan+rvv10 | 500 | Ti2Sn3S7O28 | 14.277 | 16 | −45360.23455 | 3.3295 5.5042 | −1.423 | 0.0009 |
| Our DFT code | r2scan+rvv10 | 500 | Ti2Sn3S7O28 | 14.287 | 16 | −45360.23684 | 3.3253 5.4971 | −1.433 | 0.0020 |
| Our DFT code | r2scan+rvv10 | 500 | Ti2Sn3S7O28 | 14.268 | 16 | −45360.23722 | 3.3414 5.5094 | −1.396 | 0.0017 |
| Our DFT code | r2scan+rvv10 | 500 | Ti2Sn3S7O28 | 14.495 | 16 | −45359.57689 | 3.1048 5.1732 | −1.929 | 0.0097 |
| Our DFT code | r2scan+rvv10 | 500 | Ti2Sn3S7O28 | 14.521 | 16 | −45359.57761 | 3.0875 5.1571 | −1.961 | 0.0068 |
| Our DFT code | r2scan+rvv10 | 500 | Ti2Sn3S7O28 | 14.756 | 16 | −45358.78925 | 2.8642 5.2820 | −1.781 | 0.0078 |
| Our DFT code | r2scan+rvv10 | 500 | Ti2Sn3S7O28 | 14.875 | 16 | −45358.81262 | 2.7631 5.2891 | −1.753 | 0.0022 |
| Our DFT code | r2scan+rvv10 | 500 | Ti2Sn3S7O28 | 14.933 | 16 | −45358.82080 | 2.7221 5.3218 | −1.631 | 0.0092 |
| Our DFT code | r2scan+rvv10 | 500 | Ti2Sn3S7O28 | 14.975 | 16 | −45358.82363 | 2.7021 5.3345 | −1.541 | 0.0076 |
| Our DFT code | r2scan+rvv10 | 500 | Ti2Sn3S7O28 | 15.049 | 16 | −45358.82558 | 2.6725 5.3422 | −1.435 | 0.0093 |
| Our DFT code | r2scan+rvv10 | 500 | Ti2Sn3S7O28 | 15.008 | 16 | −45358.82596 | 2.6947 5.3447 | −1.455 | 0.0095 |
| Our DFT code | r2scan+rvv10 | 500 | Ti2Sn3S7O28 | 15.015 | 16 | −45358.82623 | 2.6943 5.3456 | −1.429 | 0.0111 |
| Our DFT code | r2scan+rvv10 | 500 | Ti2Sn3S7O28 | 14.397 | 16 | −45359.93406 | 3.2049 5.3269 | −1.706 | 0.0108 |
| Our DFT code | r2scan+rvv10 | 500 | Ti2Sn3S7O28 | 14.641 | 16 | −45359.17870 | 2.9727 5.0929 | −2.065 | 0.0040 |
| Our DFT code | r2scan+rvv10 | 500 | Ti2Sn3S7O28 | 14.674 | 16 | −45359.17992 | 2.9408 5.0825 | −2.092 | 0.0052 |
| Our DFT code | r2scan+rvv10 | 500 | Ti2Sn3S7O28 | 14.598 | 16 | −45359.38184 | 3.0155 5.0806 | −2.078 | 0.0082 |
| Our DFT code | r2scan+rvv10 | 500 | Ti2Sn3S7O28 | 14.750 | 16 | −45358.98493 | 2.8640 5.1930 | −1.959 | 0.0098 |
| Our DFT code | r2scan+rvv10 | 500 | Ti2Sn3S7O28 | 14.769 | 16 | −45358.98729 | 2.8474 5.2159 | −1.899 | 0.0115 |
